# Phonons of SrCl2 in DFT: Sr5Ge2Cl2

Calculated with VASP (r²SCAN+rVV10) and phonopy.

## The displacements

| Run | Atom | Displacement (Å) | Energy above the undisplaced cell (meV) | Restoring force over displacement (eV/Å²) | Electronic steps |
| --- | --- | --- | --- | --- | --- |
| 1 | Cl 1 | −0.0128 −0.0153 0.0000 | 0.62 | 2.592 | 8 |
| 2 | Cl 1 | 0.0128 0.0000 −0.0153 | 0.62 | 3.253 | 8 |
| 3 | Cl 17 | −0.0128 −0.0153 0.0000 | 0.93 | 4.226 | 8 |
| 4 | Cl 17 | 0.0128 0.0000 −0.0153 | 0.50 | 4.557 | 8 |
| 5 | Sr 33 | −0.0128 −0.0153 0.0000 | 0.90 | 4.193 | 8 |
| 6 | Sr 33 | 0.0128 0.0000 −0.0153 | 0.80 | 3.463 | 8 |
| 7 | Cl 1 | 0.0128 0.0153 0.0000 | 0.49 | 2.668 | 8 |
| 8 | Cl 1 | −0.0128 0.0000 0.0153 | 0.73 | 3.365 | 8 |
| 9 | Cl 17 | 0.0128 0.0153 0.0000 | 0.82 | 4.253 | 8 |
| 10 | Cl 17 | −0.0128 0.0000 0.0153 | 1.32 | 4.446 | 8 |
| 11 | Sr 33 | 0.0128 0.0153 0.0000 | 0.83 | 4.170 | 8 |
| 12 | Sr 33 | −0.0128 0.0000 0.0153 | 0.59 | 3.415 | 8 |

## The run that the report quotes

```
DAV:   2    -0.636220069923E+03   -0.16715E-01   -0.22740E-01   624   0.106E+00    0.145E+01
DAV:   3    -0.636225817790E+03   -0.57479E-02   -0.45474E-02   584   0.558E-01    0.110E+00
DAV:   4    -0.636226234598E+03   -0.41681E-03   -0.47959E-03   560   0.166E-01    0.806E-01
DAV:   5    -0.636226353048E+03   -0.11845E-03   -0.58162E-04   632   0.582E-02    0.109E-01
DAV:   6    -0.636226389760E+03   -0.36712E-04   -0.42428E-05   560   0.164E-02    0.549E-02
DAV:   7    -0.636226405103E+03   -0.15343E-04   -0.13541E-05   544   0.102E-02    0.715E-03
DAV:   8    -0.636226405717E+03   -0.61367E-06   -0.56002E-07   352   0.183E-03
   1 F= -.63622641E+03 E0= -.63622641E+03  d E =-.980721E-26
```

```
  FREE ENERGIE OF THE ION-ELECTRON SYSTEM (eV)
  ---------------------------------------------------
  free  energy   TOTEN  =      -636.22640572 eV

  energy  without entropy=     -636.22640572  energy(sigma->0) =     -636.22640572
 POSITION                                       TOTAL-FORCE (eV/Angst)
 -----------------------------------------------------------------------------------
      7.34297     -3.37209      2.98975         0.013812     -0.009395      0.001281
     -0.17885     -7.86820     -5.98408         0.006040     -0.000945      0.001805
     -0.17885     -3.37209      2.98975         0.006040      0.000945      0.001805
     -0.17885     -7.86820      2.98975         0.013812      0.009395      0.001281
      7.70068     -1.12403     -2.98975        -0.004087     -0.000000     -0.002300
      7.70068     -5.62014     -2.98975        -0.005378      0.000061     -0.001553
      7.70068     -1.12403      5.98408        -0.006413     -0.000000      0.000207
      0.17885     -5.62014     -2.98975        -0.005378     -0.000061     -0.001553
      3.58206     -3.37209      1.49717         0.001929     -0.004172     -0.003590
      3.58206     -7.86820      1.49717         0.005896     -0.000291     -0.001943
      3.58206     -3.37209     -7.47666         0.005896      0.000291     -0.001943
     -3.93977     -7.86820      1.49717         0.001929      0.004172     -0.003590
     11.46159     -1.12403     -1.49717        -0.003214     -0.000000     -0.005826
      3.93977     -5.62014      7.47666        -0.005529      0.000934      0.000729
      3.93977     -1.12403     -1.49717        -0.006782     -0.000000     -0.000203
      3.93977     -5.62014     -1.49717        -0.005529     -0.000934      0.000729
      4.85277     -1.12403      3.82729        -0.046959     -0.000000      0.052470
      4.83993     -5.62014      3.84262         0.004076      0.000295     -0.022782
      4.83993     -1.12403     -5.13121         0.004593     -0.000000     -0.023849
      4.83993     -5.62014     -5.13121         0.004076     -0.000295     -0.022782
      2.68190     -3.37209      5.13121         0.004851      0.011214      0.019060
      2.68190     -7.86820      5.13121        -0.003946      0.000270      0.023816
      2.68190     -3.37209     -3.84262        -0.003946     -0.000270      0.023816
      2.68190     -7.86820     -3.84262         0.004851     -0.011214      0.019060
      1.07901     -1.12403      0.64429         0.003520     -0.000000      0.024744
      1.07901     -5.62014      0.64429         0.004113      0.000169      0.022941
      8.60084     -1.12403      0.64429         0.006521     -0.000000      0.022237
      8.60084     -5.62014      0.64429         0.004113     -0.000169      0.022941
     -1.07901     -3.37209     -0.64429        -0.004586      0.000390     -0.024241
     -1.07901     -7.86820     -0.64429        -0.003295      0.001873     -0.025330
      6.44281     -3.37209     -0.64429        -0.003295     -0.001873     -0.025330
      6.44281     -7.86820     -0.64429        -0.004586     -0.000390     -0.024241
      5.65083     -3.37209      5.52568         0.002956      0.005762      0.000514
     -1.87100     -7.86820     -3.44815         0.001384     -0.000267      0.009538
      5.65083     -3.37209     -3.44815         0.001384      0.000267      0.009538
     -1.87100     -7.86820      5.52568         0.002956     -0.005762      0.000514
      9.39283     -1.12403     -5.52568         0.011107     -0.000000     -0.011559
      1.87100     -5.62014      3.44815        -0.003258     -0.002537     -0.010724
      9.39283     -1.12403      3.44815        -0.004842     -0.000000     -0.009453
      1.87100     -5.62014     -5.52568        -0.003258      0.002537     -0.010724
      9.41174     -3.37209     -1.03877        -0.000080     -0.000743     -0.005454
     -5.63192     -7.86820     -1.03877         0.003464     -0.000233     -0.007815
      1.88991     -3.37209     -1.03877         0.003464      0.000233     -0.007815
      1.88991     -7.86820     -1.03877        -0.000080      0.000743     -0.005454
      5.63192     -1.12403      1.03877         0.007493     -0.000000     -0.026492
      5.63192     -5.62014      1.03877        -0.002029      0.002161      0.008892
     13.15374     -1.12403      1.03877        -0.001779     -0.000000      0.009732
     -1.88991     -5.62014      1.03877        -0.002029     -0.002161      0.008892
 -----------------------------------------------------------------------------------
    total drift:                               -0.000109     -0.000006     -0.000101
```

## Frequencies at the wave vectors that the supercell holds, in THz

(0.250, 0.500, 0.500): 1.65 1.65 1.81 1.81 2.19 2.19 2.20 2.20 2.95 2.95 3.09 3.09 3.64 3.64 3.85 3.85 4.06 4.06 4.20 4.20 4.46 4.46 4.74 4.74 5.30 5.30 5.72 5.72 6.08 6.08 6.57 6.57 6.65 6.65 6.83 6.83

(0.500, 0.000, 0.000): 1.82 1.82 2.08 2.08 2.29 2.29 2.55 2.55 3.06 3.06 3.16 3.16 3.66 3.66 3.88 3.88 4.06 4.06 4.13 4.13 4.25 4.25 4.76 4.76 5.21 5.21 5.56 5.56 6.24 6.24 6.39 6.39 6.62 6.62 6.65 6.65

Further known sources of error: the phonons' missing dipole–dipole term.
